# Thermal expansion and heat capacity: BeXe5Cl12, polymorph S14

The nominal charges in BeXe5Cl12 are Be +2, Xe +2 and Cl -1.

The phonons here are calculated in the learned interatomic potential that was used for the structure search.

## Polymorph S14

The structure (P1, 36 atoms) was taken from DFT and relaxed again in the learned potential, since phonons need a structure at rest in the forces that are used. Its volume went from 35.708 to 36.706 Å³ per atom, a change of 2.8%, and the furthest that an atom moved within the cell was 0.430 Å. The conventional cell is then a = 5.144, b = 14.758 and c = 18.316 Å, with α = 72.5°, β = 86.3° and γ = 86.0°.

The force constants come from moving each of the 36 atoms of the primitive cell by ±0.02 Å along three axes, in a supercell of 1224 atoms whose shortest repeat is 36.6 Å. On a mesh of 16×6×4 wave vectors, which avoids Γ, the frequencies reach 21.76 THz and average 4.03 THz. The lowest is 0.07 THz, so none is imaginary.

The harmonic modes give the following.

| T (K) | Heat capacity at a fixed cell (J/(K mol of atoms)) | Vibrational entropy (J/(K mol of atoms)) |
| --- | --- | --- |
| 50 | 16.74 | 18.57 |
| 100 | 19.57 | 31.26 |
| 150 | 20.83 | 39.45 |
| 200 | 21.79 | 45.58 |
| 250 | 22.51 | 50.52 |
| 300 | 23.05 | 54.68 |
| 350 | 23.44 | 58.26 |
| 400 | 23.73 | 61.41 |
| 450 | 23.94 | 64.22 |
| 500 | 24.10 | 66.75 |
| 600 | 24.33 | 71.17 |
| 700 | 24.48 | 74.93 |
| 800 | 24.57 | 78.20 |
| 900 | 24.64 | 81.10 |
| 1000 | 24.69 | 83.70 |

As a test, six supercells were drawn from the harmonic phonons' own distribution of displacements, with zero-point motion. This is the rms force that the harmonic constants miss in them, as a share of the whole, at the first of 100, 300 and 600 K where it passes 40%. The test's supercell is smaller than the phonons', and has harmonic constants of its own. A large share need not shift an element's mean frequency much.

| T (K) | All atoms of S14 | Be | Cl | Xe |
| --- | --- | --- | --- | --- |
| 100 | 65% | 26% | 68% | 49% |

Polymorph S14's thermal expansion couldn't be calculated. To first order, warming to 300 K would strain it by 3.9% in the mean and 7.6% along one direction, and that theory is used only up to 1.7% and 3%. On the 16×6×4 mesh that gives the expansion, which can miss softer modes between its points, its lowest interpolated branch reaches 0.07 THz, and so soft a branch can make the strains from warming far too large. For these phonons DFT's structure of S14 was relaxed afresh in the learned potential, which changed it by 2.8% in volume and up to 0.43 Å in an atom's place. The phonons are those of the result, which can differ from the search's structure too. In S14 65% of the rms force at 100 K isn't harmonic, so its values at that temperature and above are rough. No separate long-range electric term is added to the phonons, so the splitting of longitudinal from transverse optical modes is missing at Γ and rough near it. Values above room temperature assume that the phase survives.
